# Thermal expansion and heat capacity: Ba2AuF7, polymorph S7

The nominal charges in Ba2AuF7 are Ba +2, Au +3 and F -1.

Thermal expansion and heat capacity of polymorph S7, from harmonic phonons in the learned potential
| At 300 K | Value | Error bar | The bar covers |
| --- | --- | --- | --- |
| Volume expansion, first order (10⁻⁶/K) | 61.4 | ±1.3 | supercell, mesh and strain; the two theories |
| Volume expansion, quasi-harmonic over volume (10⁻⁶/K) | 60.2 | ±1.2 | the two theories; the fit's range |
| Grüneisen parameter, αBV/Cv | 1.27 | ±0.02 | supercell, mesh and strain; the two theories |
| Cp (J/(K mol of atoms)) | 22.48 | ±0.02 | supercell, mesh and strain; the expansion's bar |
| Vibrational entropy (J/(K mol of atoms)) | 30.82 | ±0.04 | supercell, mesh and strain |
| Static bulk modulus (GPa) | 45.8 | ±0.1 | supercell, mesh and strain |
| Bulk modulus, quasi-harmonic over volume (GPa) | 42.5 | ±0.3 | the fit's range |
| Cp (J/(g K)) | 0.372 | ±0.001 | supercell, mesh and strain; the expansion's bar |
| Debye temperature of the hot limit, from the mean square frequency (K) | 526 | not calculated | nothing |

Linear expansion of S7 at 300 K, to first order (10⁻⁶/K)
| Run | Along a | Along b | Along c | Least principal value | Middle | Greatest |
| --- | --- | --- | --- | --- | --- | --- |
| Main | 23.0 | 37.0 | 17.7 | −0.4 | 15.0 | 46.8 |
| Repeated with other settings | 19.4 | 45.7 | 16.1 | −5.4 | 13.9 | 53.4 |

Against temperature
| T (K) | Volume expansion, first order (10⁻⁶/K) | Volume expansion, quasi-harmonic over volume (10⁻⁶/K) | Cp, first order (J/(g K)) | Bulk modulus, quasi-harmonic over volume (GPa) |
| --- | --- | --- | --- | --- |
| 100 | 43.2 | 41.1 | 0.221 | 44.5 |
| 200 | 57.0 | 55.3 | 0.327 | 43.5 |
| 300 | 61.4 | 60.2 | 0.372 | 42.5 |
| 400 | 63.2 | 62.6 | 0.395 | 41.5 |
| 600 | 64.7 | 64.9 | 0.419 | 39.7 |

Sources of the error bar on the first-order volume expansion of S7, added in quadrature
| Source | Arithmetic | Change (10⁻⁶/K) |
| --- | --- | --- |
| supercell, mesh and strain | 61.90 − 61.39 | 0.51 |
| the two theories | 60.21 − 61.39 | −1.18 |

Limits and warnings
No bar covers anharmonicity beyond the quasi-harmonic level or the functional's error.
With the force constants interpolated between the supercell's own wave vectors, S7 has imaginary modes down to 0.81i THz, which are left out of any sum that meets them. At q = (0, 0, 1/2) in the conventional cell's reciprocal axes, interpolation gives 0.81i THz, and a supercell that holds that wave vector gives 0.73 THz. So that mode is an artefact of the interpolation. False softness tends to overstate the atoms' thermal motion, and makes other values that hang on the lowest modes less sure.
In S7 42% of the rms force at 600 K isn't harmonic, so its values at that temperature and above are rough.
No separate long-range electric term is added to the phonons, so the splitting of longitudinal from transverse optical modes is missing at Γ and rough near it.
Values above room temperature assume that the phase survives.

Wall time and hardware
The relaxation and the phonons at rest, under strain and at each volume, with their tests, in the learned potential, for S7 (40 atoms in the cell): 18 s on one H100 and 20 CPU cores, both shared with up to five other calculations.
